# Phonons of S1 in DFT: Zn3BP3O12

Calculated with VASP (r²SCAN+rVV10) and phonopy.

## The displacements

| Run | Atom | Displacement (Å) | Energy above the undisplaced cell (meV) | Restoring force over displacement (eV/Å²) | Electronic steps |
| --- | --- | --- | --- | --- | --- |
| 1 | B 1 | −0.0200 0.0000 0.0001 | 6.30 | 28.536 | 13 |
| 2 | B 1 | −0.0090 0.0179 0.0000 | 5.82 | 26.303 | 12 |
| 3 | B 1 | 0.0038 0.0000 −0.0196 | 7.35 | 33.454 | 13 |
| 4 | O 3 | −0.0200 0.0000 0.0001 | 5.04 | 23.617 | 11 |
| 5 | O 3 | −0.0090 0.0179 0.0000 | 2.57 | 9.062 | 13 |
| 6 | O 3 | 0.0038 0.0000 −0.0196 | 5.63 | 26.124 | 13 |
| 7 | O 4 | −0.0200 0.0000 0.0001 | 5.09 | 22.664 | 12 |
| 8 | O 4 | −0.0090 0.0179 0.0000 | 8.20 | 37.708 | 12 |
| 9 | O 4 | 0.0038 0.0000 −0.0196 | 4.42 | 19.678 | 11 |
| 10 | O 5 | −0.0200 0.0000 0.0001 | 7.08 | 32.855 | 13 |
| 11 | O 5 | −0.0090 0.0179 0.0000 | 4.48 | 19.543 | 11 |
| 12 | O 5 | 0.0038 0.0000 −0.0196 | 8.90 | 42.163 | 14 |
| 13 | O 6 | −0.0200 0.0000 0.0001 | 3.92 | 17.331 | 13 |
| 14 | O 6 | −0.0090 0.0179 0.0000 | 5.73 | 26.543 | 12 |
| 15 | O 6 | 0.0038 0.0000 −0.0196 | 5.21 | 23.600 | 13 |
| 16 | O 7 | −0.0200 0.0000 0.0001 | 6.76 | 29.916 | 11 |
| 17 | O 7 | −0.0090 0.0179 0.0000 | 8.96 | 41.203 | 12 |
| 18 | O 7 | 0.0038 0.0000 −0.0196 | 3.16 | 13.148 | 13 |
| 19 | O 8 | −0.0200 0.0000 0.0001 | 4.26 | 19.097 | 13 |
| 20 | O 8 | −0.0090 0.0179 0.0000 | 3.25 | 12.544 | 13 |
| 21 | O 8 | 0.0038 0.0000 −0.0196 | 8.06 | 37.039 | 11 |
| 22 | O 9 | −0.0200 0.0000 0.0001 | 7.30 | 33.320 | 13 |
| 23 | O 9 | −0.0090 0.0179 0.0000 | 8.24 | 38.327 | 12 |
| 24 | O 9 | 0.0038 0.0000 −0.0196 | 4.26 | 17.761 | 13 |
| 25 | O 10 | −0.0200 0.0000 0.0001 | 3.76 | 15.611 | 11 |
| 26 | O 10 | −0.0090 0.0179 0.0000 | 4.30 | 18.123 | 11 |
| 27 | O 10 | 0.0038 0.0000 −0.0196 | 6.92 | 30.452 | 13 |
| 28 | O 11 | −0.0200 0.0000 0.0001 | 4.99 | 22.245 | 13 |
| 29 | O 11 | −0.0090 0.0179 0.0000 | 5.55 | 25.128 | 13 |
| 30 | O 11 | 0.0038 0.0000 −0.0196 | 5.05 | 22.310 | 13 |
| 31 | O 12 | −0.0200 0.0000 0.0001 | 5.62 | 23.670 | 12 |
| 32 | O 12 | −0.0090 0.0179 0.0000 | 2.69 | 10.739 | 11 |
| 33 | O 12 | 0.0038 0.0000 −0.0196 | 3.83 | 15.815 | 13 |
| 34 | O 13 | −0.0200 0.0000 0.0001 | 5.74 | 25.603 | 13 |
| 35 | O 13 | −0.0090 0.0179 0.0000 | 3.34 | 13.825 | 11 |
| 36 | O 13 | 0.0038 0.0000 −0.0196 | 8.61 | 41.044 | 11 |
| 37 | O 14 | −0.0200 0.0000 0.0001 | 3.85 | 15.690 | 12 |
| 38 | O 14 | −0.0090 0.0179 0.0000 | 5.76 | 26.659 | 14 |
| 39 | O 14 | 0.0038 0.0000 −0.0196 | 1.77 | 5.194 | 13 |
| 40 | P 27 | −0.0200 0.0000 0.0001 | 13.55 | 64.761 | 14 |
| 41 | P 27 | −0.0090 0.0179 0.0000 | 13.69 | 64.904 | 12 |
| 42 | P 27 | 0.0038 0.0000 −0.0196 | 12.08 | 56.853 | 11 |
| 43 | P 28 | −0.0200 0.0000 0.0001 | 14.01 | 67.646 | 13 |
| 44 | P 28 | −0.0090 0.0179 0.0000 | 13.49 | 65.404 | 11 |
| 45 | P 28 | 0.0038 0.0000 −0.0196 | 12.95 | 62.144 | 13 |
| 46 | P 29 | −0.0200 0.0000 0.0001 | 12.19 | 57.982 | 13 |
| 47 | P 29 | −0.0090 0.0179 0.0000 | 11.24 | 52.310 | 12 |
| 48 | P 29 | 0.0038 0.0000 −0.0196 | 14.84 | 71.376 | 11 |
| 49 | Zn 33 | −0.0200 0.0000 0.0001 | 2.15 | 7.479 | 13 |
| 50 | Zn 33 | −0.0090 0.0179 0.0000 | 3.29 | 13.611 | 13 |
| 51 | Zn 33 | 0.0038 0.0000 −0.0196 | 2.50 | 9.854 | 11 |
| 52 | Zn 34 | −0.0200 0.0000 0.0001 | 2.75 | 10.512 | 14 |
| 53 | Zn 34 | −0.0090 0.0179 0.0000 | 1.92 | 6.684 | 13 |
| 54 | Zn 34 | 0.0038 0.0000 −0.0196 | 2.26 | 8.660 | 12 |
| 55 | Zn 35 | −0.0200 0.0000 0.0001 | 2.22 | 8.676 | 11 |
| 56 | Zn 35 | −0.0090 0.0179 0.0000 | 2.03 | 8.139 | 11 |
| 57 | Zn 35 | 0.0038 0.0000 −0.0196 | 3.01 | 11.786 | 11 |
| 58 | B 1 | 0.0200 0.0000 −0.0001 | 6.52 | 29.649 | 13 |
| 59 | B 1 | 0.0090 −0.0179 −0.0000 | 5.89 | 26.328 | 11 |
| 60 | B 1 | −0.0038 0.0000 0.0196 | 7.67 | 35.778 | 12 |
| 61 | O 3 | 0.0200 0.0000 −0.0001 | 5.50 | 23.155 | 12 |
| 62 | O 3 | 0.0090 −0.0179 −0.0000 | 2.30 | 9.366 | 13 |
| 63 | O 3 | −0.0038 0.0000 0.0196 | 6.28 | 27.482 | 13 |
| 64 | O 4 | 0.0200 0.0000 −0.0001 | 5.28 | 23.298 | 13 |
| 65 | O 4 | 0.0090 −0.0179 −0.0000 | 7.80 | 36.426 | 11 |
| 66 | O 4 | −0.0038 0.0000 0.0196 | 4.64 | 19.736 | 11 |
| 67 | O 5 | 0.0200 0.0000 −0.0001 | 6.87 | 31.047 | 13 |
| 68 | O 5 | 0.0090 −0.0179 −0.0000 | 4.62 | 20.024 | 13 |
| 69 | O 5 | −0.0038 0.0000 0.0196 | 8.62 | 39.567 | 11 |
| 70 | O 6 | 0.0200 0.0000 −0.0001 | 4.03 | 16.526 | 13 |
| 71 | O 6 | 0.0090 −0.0179 −0.0000 | 6.47 | 28.464 | 12 |
| 72 | O 6 | −0.0038 0.0000 0.0196 | 5.42 | 23.585 | 11 |
| 73 | O 7 | 0.0200 0.0000 −0.0001 | 6.26 | 29.271 | 13 |
| 74 | O 7 | 0.0090 −0.0179 −0.0000 | 8.11 | 38.300 | 13 |
| 75 | O 7 | −0.0038 0.0000 0.0196 | 3.31 | 13.214 | 13 |
| 76 | O 8 | 0.0200 0.0000 −0.0001 | 4.71 | 19.845 | 11 |
| 77 | O 8 | 0.0090 −0.0179 −0.0000 | 3.08 | 13.131 | 11 |
| 78 | O 8 | −0.0038 0.0000 0.0196 | 7.31 | 33.940 | 12 |
| 79 | O 9 | 0.0200 0.0000 −0.0001 | 7.84 | 36.445 | 13 |
| 80 | O 9 | 0.0090 −0.0179 −0.0000 | 8.75 | 40.668 | 13 |
| 81 | O 9 | −0.0038 0.0000 0.0196 | 4.13 | 18.197 | 13 |
| 82 | O 10 | 0.0200 0.0000 −0.0001 | 3.65 | 15.499 | 13 |
| 83 | O 10 | 0.0090 −0.0179 −0.0000 | 4.08 | 17.805 | 12 |
| 84 | O 10 | −0.0038 0.0000 0.0196 | 6.26 | 29.487 | 13 |
| 85 | O 11 | 0.0200 0.0000 −0.0001 | 4.94 | 21.465 | 12 |
| 86 | O 11 | 0.0090 −0.0179 −0.0000 | 5.41 | 23.754 | 13 |
| 87 | O 11 | −0.0038 0.0000 0.0196 | 5.15 | 22.738 | 14 |
| 88 | O 12 | 0.0200 0.0000 −0.0001 | 4.82 | 22.617 | 12 |
| 89 | O 12 | 0.0090 −0.0179 −0.0000 | 2.75 | 10.535 | 14 |
| 90 | O 12 | −0.0038 0.0000 0.0196 | 3.71 | 15.998 | 12 |
| 91 | O 13 | 0.0200 0.0000 −0.0001 | 5.94 | 26.852 | 12 |
| 92 | O 13 | 0.0090 −0.0179 −0.0000 | 3.33 | 13.612 | 12 |
| 93 | O 13 | −0.0038 0.0000 0.0196 | 8.52 | 38.731 | 11 |
| 94 | O 14 | 0.0200 0.0000 −0.0001 | 3.63 | 15.729 | 14 |
| 95 | O 14 | 0.0090 −0.0179 −0.0000 | 6.32 | 27.770 | 14 |
| 96 | O 14 | −0.0038 0.0000 0.0196 | 1.52 | 5.285 | 13 |
| 97 | P 27 | 0.0200 0.0000 −0.0001 | 13.50 | 64.537 | 12 |
| 98 | P 27 | 0.0090 −0.0179 −0.0000 | 13.93 | 67.258 | 12 |
| 99 | P 27 | −0.0038 0.0000 0.0196 | 12.32 | 59.260 | 12 |
| 100 | P 28 | 0.0200 0.0000 −0.0001 | 13.81 | 65.538 | 13 |
| 101 | P 28 | 0.0090 −0.0179 −0.0000 | 13.45 | 63.348 | 13 |
| 102 | P 28 | −0.0038 0.0000 0.0196 | 13.13 | 62.295 | 12 |
| 103 | P 29 | 0.0200 0.0000 −0.0001 | 12.31 | 58.538 | 13 |
| 104 | P 29 | 0.0090 −0.0179 −0.0000 | 11.18 | 53.888 | 11 |
| 105 | P 29 | −0.0038 0.0000 0.0196 | 15.15 | 72.661 | 14 |
| 106 | Zn 33 | 0.0200 0.0000 −0.0001 | 2.01 | 7.281 | 13 |
| 107 | Zn 33 | 0.0090 −0.0179 −0.0000 | 3.17 | 13.394 | 11 |
| 108 | Zn 33 | −0.0038 0.0000 0.0196 | 2.59 | 10.303 | 12 |
| 109 | Zn 34 | 0.0200 0.0000 −0.0001 | 2.68 | 10.701 | 13 |
| 110 | Zn 34 | 0.0090 −0.0179 −0.0000 | 1.93 | 6.848 | 14 |
| 111 | Zn 34 | −0.0038 0.0000 0.0196 | 2.19 | 7.821 | 12 |
| 112 | Zn 35 | 0.0200 0.0000 −0.0001 | 2.26 | 8.116 | 13 |
| 113 | Zn 35 | 0.0090 −0.0179 −0.0000 | 2.20 | 8.034 | 13 |
| 114 | Zn 35 | −0.0038 0.0000 0.0196 | 2.87 | 11.564 | 12 |

## The run that the report quotes

```
DAV:   8    -0.342375348417E+03   -0.12801E-04   -0.16172E-04  5208   0.225E-01    0.208E-02
DAV:   9    -0.342375344629E+03    0.37881E-05   -0.37142E-05  4952   0.111E-01    0.768E-03
DAV:  10    -0.342375339873E+03    0.47560E-05   -0.87068E-06  4208   0.580E-02    0.282E-03
DAV:  11    -0.342375336301E+03    0.35719E-05   -0.20851E-06  2864   0.419E-02    0.137E-03
DAV:  12    -0.342375334669E+03    0.16319E-05   -0.78627E-07  2544   0.170E-02    0.432E-04
DAV:  13    -0.342375333453E+03    0.12166E-05   -0.42765E-07  2480   0.805E-03    0.470E-04
DAV:  14    -0.342375333256E+03    0.19633E-06   -0.34196E-07  2480   0.100E-02
   1 F= -.34237533E+03 E0= -.34237533E+03  d E =-.120892E-15
```

```
  FREE ENERGIE OF THE ION-ELECTRON SYSTEM (eV)
  ---------------------------------------------------
  free  energy   TOTEN  =      -342.37533326 eV

  energy  without entropy=     -342.37533326  energy(sigma->0) =     -342.37533326
 POSITION                                       TOTAL-FORCE (eV/Angst)
 -----------------------------------------------------------------------------------
      0.45585      0.01630     -7.89423        -0.061347      0.036128     -0.058327
     -3.91747      6.99263     -3.61223        -0.000174     -0.004508      0.019716
     -6.48222      4.24923     -4.64404        -0.008978     -0.013796     -0.019795
     -0.68866      0.82916     -8.48204        -0.064671      0.086679      0.175494
     -5.35716      0.45283     -8.40997         0.015582     -0.001771      0.003475
     -2.02089      3.41936     -4.19816        -0.000010      0.011560     -0.019675
     -7.98250      6.20507     -5.83223         0.012386      0.004282     -0.005334
     -2.32920      1.52174     -6.66654        -0.378380     -0.231598      0.555809
     -5.57741      5.43161     -7.16415        -0.014244      0.015095      0.018267
     -3.51347      4.19121     -6.24702         0.011066     -0.010983      0.020906
     -3.31600      5.64214     -8.24694        -0.002695     -0.023658      0.014504
     -0.40183      3.06579     -7.22466         0.062960      0.068605      0.178390
      0.40505      0.25194     -6.46773        -0.000687      0.005413      0.021356
     -4.92638      1.53297     -5.12861         0.008369      0.007262     -0.002201
     -4.72565      3.58957     -8.44668        -0.023441      0.004382      0.024965
     -0.61125      1.36679     -3.99843         0.000590     -0.002167     -0.019546
     -2.65241      6.55610     -4.16146         0.005412     -0.001088     -0.009780
     -3.77746      2.75970     -0.39553         0.198675     -0.209440      0.468188
     -9.29970      5.47596     -0.84661         0.003883     -0.010656      0.009625
     -2.87265      1.57732     -2.91563         0.009375      0.008253     -0.026308
     -6.70252      5.48719     -2.38454        -0.003532     -0.002240     -0.009402
     -4.77515      3.94314     -2.94266         0.014238      0.004633     -0.010659
     -5.06198      6.17977     -4.20004        -0.000223      0.016260     -0.015806
     -7.88679      2.81772     -1.96502         0.005755     -0.002073     -0.010767
     -3.96827      6.75699     -2.18573        -0.006215     -0.001589     -0.018350
     -5.27774      0.80386     -1.58372        -0.014522     -0.014539     -0.006728
     -5.52414      0.19678     -5.38664        -0.011595     -0.007037      0.013460
     -4.27974      4.69265     -7.46323         0.018301      0.007315     -0.055468
     -1.45691      2.06204     -7.75438         0.223032      0.278687     -1.439049
     -9.89745      6.81215     -1.10464         0.014046      0.014697      0.000427
     -5.82639      4.94689     -3.49201        -0.001114     -0.002268      0.026347
     -1.57498      2.31628     -3.21471        -0.013176     -0.008622      0.046329
     -6.04950      6.78333     -5.90468        -0.004593     -0.060603      0.037357
     -3.96072      3.09289     -4.65534        -0.009516      0.009040      0.025090
     -1.05472      4.20272     -5.71741        -0.002491      0.030693      0.019174
     -3.34473      0.22560     -1.65616         0.006040      0.036805      0.045823
     -5.42805      2.80621     -1.43541         0.036912     -0.016680      0.025508
     -8.33404      3.91604     -0.37334        -0.025015     -0.020473     -0.023015
 -----------------------------------------------------------------------------------
    total drift:                               -0.007067     -0.002039     -0.011759
```

## Frequencies at the wave vectors that the supercell holds, in THz

Further known sources of error: the phonons' missing dipole–dipole term.
